# A search for the first reaction for F2-1: SrMnAg2I8

Its self-consistent runs, the preliminary ones and those for corrections included. Energies and band edges depend on the cutoff and k-points, and different programs and functionals share no zero
| Program | Functional | Cutoff (eV) | Cell | Å³/atom | k-points | Energy (eV) | Pressure (GPa) | Largest force (eV/Å) |
| --- | --- | --- | --- | --- | --- | --- | --- | --- |
| VASP | r2scan+rvv10 (spin) | 500 | Ag4I4 | 34.133 | 8 | −174.39023 |  | 0.0677 |
| VASP | r2scan+rvv10 | 600 | Ag4I4 | 32.154 | 4 | −174.52111 | 0.019 | 0.0137 |
| VASP | r2scan+rvv10 | 600 | Ag4I4 | 32.154 | 16 | −174.55672 | −0.106 | 0.0187 |
| VASP | r2scan+rvv10 (spin) | 500 | Mn1I2 | 36.923 | 12 | −67.12734 |  | 0.0437 |
| VASP | r2scan+rvv10 (spin) | 600 | Mn1I2 | 33.829 | 7 | −67.17642 | −0.027 | 0.0048 |
| VASP | r2scan+rvv10 (spin) | 600 | Mn1I2 | 33.783 | 7 | −67.17637 | −0.005 | 0.0010 |
| VASP | r2scan+rvv10 (spin) | 500 | Mn2I4 | 33.783 | 13 | −134.33515 |  | 0.0160 |
| VASP | r2scan+rvv10 (spin) | 500 | Mn1I2 | 33.783 | 14 | −67.16608 |  | 0.0039 |
| VASP | r2scan+rvv10 (spin) | 500 | Mn1I2 | 33.783 | 12 | −67.16227 |  | 0.0032 |
| VASP | r2scan+rvv10 (spin) | 500 | Mn2I4 | 33.783 | 7 | −134.33690 |  | 0.0056 |
| VASP | r2scan+rvv10 (spin) | 500 | Mn2I4 | 33.783 | 16 | −134.33542 |  | 0.0162 |
| VASP | r2scan+rvv10 (spin) | 600 | Mn1I2 | 33.783 | 31 | −67.17980 | −0.011 | 0.0030 |
| VASP | r2scan+rvv10 (spin) | 500 | Sr4I8 | 43.413 | 6 | −296.23889 |  | 0.0494 |
| VASP | r2scan+rvv10 | 600 | Sr4I8 | 42.576 | 5 | −296.23438 | −0.005 | 0.0043 |
| VASP | r2scan+rvv10 | 600 | Sr4I8 | 42.576 | 15 | −296.26948 | −0.051 | 0.0083 |
| VASP | r2scan+rvv10 (spin) | 500 | K6Cl5 | 34.375 | 8 | −99.92117 |  | 0.0998 |
| VASP | r2scan+rvv10 (spin) | 600 | K6Cl5 | 33.472 | 8 | −99.96918 | −0.010 | 0.0021 |
| VASP | r2scan+rvv10 | 500 | K6Cl5 | 33.472 | 10 | −99.70750 |  | 0.0521 |
| VASP | r2scan+rvv10 (spin) | 500 | K6Cl5 | 33.472 | 10 | −99.95143 |  | 0.0021 |
| VASP | r2scan+rvv10 (spin) | 600 | K6Cl5 | 33.472 | 24 | −99.97040 | 0.043 | 0.0023 |
| VASP | r2scan+rvv10 (spin) | 500 | Cl4K2 | 32.217 | 12 | −48.71531 |  | 0.0514 |
| VASP | r2scan+rvv10 | 600 | Cl4K2 | 30.913 | 9 | −48.74964 | −0.007 | 0.0246 |
| VASP | r2scan+rvv10 | 600 | Cl4K2 | 30.913 | 36 | −48.74955 | 0.051 | 0.0246 |
| VASP | r2scan+rvv10 (spin) | 500 | K1Cl1 | 31.008 | 8 | −18.44474 |  | 0.0000 |
| VASP | r2scan+rvv10 | 600 | K1Cl1 | 30.236 | 8 | −18.45050 | 0.006 | 0.0000 |
| VASP | r2scan+rvv10 | 600 | K1Cl1 | 30.236 | 20 | −18.45070 | 0.049 | 0.0000 |
| VASP | r2scan+rvv10 (spin) | 500 | K2Cl2 | 31.066 | 15 | −36.77317 |  | 0.0047 |
| VASP | r2scan+rvv10 | 600 | K2Cl2 | 30.262 | 12 | −36.78520 | 0.008 | 0.0012 |
| VASP | r2scan+rvv10 | 600 | K2Cl2 | 30.262 | 40 | −36.78557 | 0.052 | 0.0022 |
| VASP | r2scan+rvv10 (spin) | 500 | K4Cl4 | 31.226 | 10 | −73.54196 |  | 0.0143 |
| VASP | r2scan+rvv10 | 600 | K4Cl4 | 30.250 | 8 | −73.57086 | 0.040 | 0.0034 |
| VASP | r2scan+rvv10 | 600 | K4Cl4 | 30.250 | 24 | −73.57118 | 0.061 | 0.0041 |
| VASP | r2scan+rvv10 (spin) | 500 | K4I12 | 42.158 | 6 | −338.57949 |  | 0.0765 |
| VASP | r2scan+rvv10 | 600 | K4I12 | 40.821 | 5 | −338.61997 | 0.014 | 0.0140 |
| VASP | r2scan+rvv10 | 600 | K4I12 | 40.821 | 16 | −338.62976 | −0.002 | 0.0173 |
| VASP | r2scan+rvv10 (spin) | 500 | Sr4I4Cl4 | 31.092 | 8 | −228.04601 |  | 0.0196 |
| VASP | r2scan+rvv10 | 600 | Sr4I4Cl4 | 30.637 | 6 | −228.05925 | 0.001 | 0.0041 |
| VASP | r2scan+rvv10 | 600 | Sr4I4Cl4 | 30.637 | 18 | −228.06680 | 0.027 | 0.0027 |
| VASP | r2scan+rvv10 (spin) | 500 | K4Sr8I20 | 40.538 | 4 | −736.45199 |  | 0.0360 |
| VASP | r2scan+rvv10 | 600 | K4Sr8I20 | 39.741 | 3 | −736.51823 | 0.003 | 0.0106 |
| VASP | r2scan+rvv10 | 600 | K4Sr8I20 | 39.741 | 8 | −736.52977 | −0.006 | 0.0127 |
| VASP | r2scan+rvv10 (spin) | 500 | Ag2I4 | 38.207 | 13 | −135.80937 |  | 0.0800 |
| VASP | r2scan+rvv10 | 600 | Ag2I4 | 34.764 | 10 | −135.93161 | −0.004 | 0.0144 |
| VASP | r2scan+rvv10 | 600 | Ag2I4 | 34.999 | 10 | −135.89574 | −0.051 | 0.0079 |
| VASP | r2scan+rvv10 | 600 | Ag2I4 | 34.999 | 55 | −135.90634 | −0.094 | 0.0370 |
| VASP | r2scan+rvv10 (spin) | 500 | Mn1I2 | 36.247 | 8 | −67.14317 |  | 0.0378 |
| VASP | r2scan+rvv10 (spin) | 600 | Mn1I2 | 34.317 | 8 | −67.14435 | −0.008 | 0.0014 |
| VASP | r2scan+rvv10 (spin) | 500 | Mn2I4 | 34.317 | 13 | −134.32696 |  | 0.0137 |
| VASP | r2scan+rvv10 (spin) | 500 | Mn1I2 | 34.317 | 10 | −67.16322 |  | 0.0173 |
| VASP | r2scan+rvv10 (spin) | 500 | Mn1I2 | 34.317 | 8 | −67.16293 |  | 0.0169 |
| VASP | r2scan+rvv10 (spin) | 500 | Mn2I4 | 34.317 | 5 | −134.32331 |  | 0.0186 |
| VASP | r2scan+rvv10 (spin) | 500 | Mn1I2 | 34.317 | 10 | −67.15896 |  | 0.0173 |
| VASP | r2scan+rvv10 (spin) | 500 | Mn2I4 | 34.317 | 21 | −134.33127 |  | 0.0126 |
| VASP | r2scan+rvv10 (spin) | 500 | Mn1I2 | 34.317 | 20 | −67.16371 |  | 0.0177 |
| VASP | r2scan+rvv10 (spin) | 600 | Mn1I2 | 34.317 | 28 | −67.17629 | −0.173 | 0.0170 |
